# Searches of neighbouring compositions: Li2Pb3XeO9

DFT here is VASP in r²SCAN+rVV10. “The potential” is a learned interatomic potential.

Li2Pb4XeO11, as DFT relaxed it:
P1; a 6.049, b 6.122, c 17.814, α 82.8, β 86.1, γ 66.8
Li 0.136 0.089 0.588
Li 0.720 0.062 0.443
Li 0.247 0.090 0.456
Li 0.729 0.520 0.679
Pb 0.348 0.531 0.178
Pb 0.719 0.538 0.474
Pb 0.690 0.033 0.611
Pb 0.624 0.948 0.282
Pb 0.205 0.977 0.746
Pb 0.926 0.318 0.297
Pb 0.208 0.516 0.596
Pb 0.256 0.652 0.374
Xe 0.002 0.308 0.036
Xe 0.598 0.140 0.881
O 0.393 0.704 0.984
O 0.963 0.979 0.361
O 0.053 0.308 0.669
O 0.286 0.238 0.253
O 0.065 0.845 0.652
O 0.056 0.427 0.398
O 0.758 0.890 0.072
O 0.379 0.179 0.538
O 0.881 0.176 0.519
O 0.727 0.227 0.220
O 0.830 0.559 0.828
O 0.570 0.954 0.107
O 0.613 0.382 0.383
O 0.560 0.841 0.695
O 0.910 0.657 0.240
O 0.539 0.373 0.653
O 0.541 0.887 0.397
O 0.230 0.746 0.941
O 0.847 0.711 0.543
O 0.327 0.688 0.494
O 0.395 0.735 0.264
O 0.037 0.542 0.824
Li has 3 to 5 O at 1.82–2.33 Å; Pb has 3 to 6 O at 2.08–2.40 Å; O–O contacts of 1.21 Å.

The relaxation of Li2Pb4XeO11 on the coarser k-mesh, printed by the script:
step   energy/eV  volume/Å³  force/(eV/Å)  pressure/GPa  cycles
   1  -669.69427    617.582        0.3695         2.037      25
   2  -669.68542     607.24        0.3718         2.408      15
   3  -669.82506    614.614        0.1176         0.469      15
   4  -669.83673    611.041        0.1159         0.028      15
   5  -669.84396    608.308        0.0812        -0.161      13
   6  -669.84985    610.577        0.1152        -0.123      13
   7  -669.85229    610.531        0.1217        -0.039      11
   8  -669.85455    608.975        0.1793        -0.053      11
   9  -669.85794    605.946        0.3622        -0.096      11
  10  -669.86089    603.427         0.272        -0.105      12
  11  -669.86324    600.911        0.1048        -0.032      12
  12  -669.86586     600.87        0.3242        -0.072      11
  13  -669.86796    602.057        0.1941        -0.041      12
  14  -669.85711    599.762        1.1613        -0.451      12
  15  -669.87298    601.526        0.2724         -0.04      12
  16  -669.87836    599.917        0.2269        -0.136      12
  17  -669.88255    600.762        0.1423        -0.071      12
  18   -669.8835    600.344        0.2154        -0.011      12
  19  -669.88393    601.407        0.1234        -0.031      12
  20  -669.88416    601.981        0.0407        -0.043      12
  21  -669.88493    601.971        0.1035        -0.049      12
  22  -669.88538    601.564        0.0526        -0.061      12
  23  -669.88531    600.432        0.1087        -0.022      12
  24   -669.8857    600.546        0.0559        -0.007      12
  25  -669.88585    601.293        0.0844        -0.001      12
  26  -669.88495    604.103        0.1097          -0.1      13
  27  -669.88615    602.732        0.0596        -0.066      12
  28   -669.8863      602.4        0.0655        -0.056      12
  29  -669.88625    600.991         0.057        -0.012      12
  30  -669.88655    601.349        0.0362         0.007      12

VASP's OSZICAR for Li2Pb4XeO11, on the final 4×4×2 k-mesh:
       N       E                     dE             d eps       ncg     rms          rms(c)
DAV:   1     0.621419891184E+04    0.62142E+04   -0.13768E+05 19102   0.251E+03
DAV:   2     0.128794246390E+04   -0.49263E+04   -0.45466E+04 17144   0.104E+03
DAV:   3    -0.329131374866E+03   -0.16171E+04   -0.14881E+04 18640   0.589E+02
DAV:   4    -0.756275898649E+03   -0.42714E+03   -0.40974E+03 26806   0.356E+02
DAV:   5    -0.788790828928E+03   -0.32515E+02   -0.31086E+02 27272   0.103E+02
DAV:   6    -0.790362497949E+03   -0.15717E+01   -0.15390E+01 27504   0.224E+01    0.394E+01
DAV:   7    -0.675959785597E+03    0.11440E+03   -0.45485E+01 25264   0.687E+01    0.257E+01
DAV:   8    -0.671189156220E+03    0.47706E+01   -0.31803E+01 27552   0.264E+01    0.202E+01
DAV:   9    -0.669785518501E+03    0.14036E+01   -0.46861E+00 29104   0.133E+01    0.165E+01
DAV:  10    -0.670336861443E+03   -0.55134E+00   -0.15007E+00 26792   0.613E+00    0.128E+01
DAV:  11    -0.669899681673E+03    0.43718E+00   -0.27057E+00 26136   0.957E+00    0.556E+00
DAV:  12    -0.669967089468E+03   -0.67408E-01   -0.10009E+00 25936   0.638E+00    0.196E+00
DAV:  13    -0.669939513777E+03    0.27576E-01   -0.27705E-01 26648   0.445E+00    0.113E+00
DAV:  14    -0.669930570179E+03    0.89436E-02   -0.55819E-02 25464   0.188E+00    0.630E-01
DAV:  15    -0.669909698293E+03    0.20872E-01   -0.25138E-02 27240   0.175E+00    0.464E-01
DAV:  16    -0.669899979813E+03    0.97185E-02   -0.14667E-02 27000   0.130E+00    0.307E-01
DAV:  17    -0.669891948382E+03    0.80314E-02   -0.92843E-03 28192   0.112E+00    0.191E-01
DAV:  18    -0.669889444362E+03    0.25040E-02   -0.85836E-03 25624   0.636E-01    0.141E-01
DAV:  19    -0.669888319455E+03    0.11249E-02   -0.22525E-03 25368   0.319E-01    0.810E-02
DAV:  20    -0.669887930883E+03    0.38857E-03   -0.10661E-03 24384   0.178E-01    0.533E-02
DAV:  21    -0.669887713061E+03    0.21782E-03   -0.32644E-04 23304   0.161E-01    0.330E-02
DAV:  22    -0.669887719803E+03   -0.67412E-05   -0.30763E-04 24048   0.103E-01    0.174E-02
DAV:  23    -0.669887724958E+03   -0.51553E-05   -0.39148E-05 16208   0.407E-02
   1 F= -.66988772E+03 E0= -.66988772E+03  d E =-.488106E-86  mag=     5.9994

Li2Pb2XeO7, as DFT relaxed it:
P1; a 5.474, b 8.146, c 21.209, α 83.0, β 85.4, γ 74.2
Li 0.288 0.465 0.275
Li 0.162 0.397 0.413
Li 0.505 0.131 0.490
Li 0.616 0.229 0.350
Li 0.802 0.960 0.281
Li 0.651 0.865 0.402
Li 0.490 0.818 0.524
Li 0.160 0.717 0.362
Pb 0.782 0.311 0.189
Pb 0.004 0.270 0.571
Pb 0.234 0.101 0.299
Pb 0.057 0.023 0.449
Pb 0.184 0.782 0.180
Pb 0.718 0.604 0.303
Pb 0.573 0.509 0.458
Pb 0.030 0.676 0.544
Xe 0.406 0.185 0.059
Xe 0.609 0.960 0.668
Xe 0.398 0.481 0.711
Xe 0.727 0.653 0.033
O 0.921 0.320 0.873
O 0.325 0.546 0.875
O 0.016 0.133 0.756
O 0.306 0.536 0.933
O 0.899 0.312 0.930
O 0.775 0.690 0.808
O 0.317 0.155 0.395
O 0.787 0.250 0.485
O 0.920 0.021 0.357
O 0.983 0.362 0.272
O 0.241 0.030 0.533
O 0.535 0.216 0.264
O 0.766 0.901 0.485
O 0.083 0.038 0.218
O 0.101 0.925 0.923
O 0.507 0.111 0.834
O 0.755 0.726 0.863
O 0.502 0.128 0.890
O 0.116 0.928 0.980
O 0.071 0.987 0.782
O 0.866 0.594 0.396
O 0.303 0.760 0.452
O 0.449 0.478 0.363
O 0.510 0.863 0.318
O 0.683 0.574 0.543
O 0.030 0.710 0.274
O 0.240 0.412 0.500
O 0.531 0.592 0.220
Li has 4 or 5 O at 1.90–2.47 Å (uncounted ones from 2.38); Pb has 3 to 6 O at 2.13–2.65 Å; O–O contacts of 1.21 Å.

The relaxation of Li2Pb2XeO7 on the coarser k-mesh, printed by the script:
step   energy/eV  volume/Å³  force/(eV/Å)  pressure/GPa  cycles
   1   -779.9667     930.11        0.4082         1.173      27
   2  -779.96386     946.46        0.4147         0.928      14
   3  -780.07426    928.189        0.0617         0.091      17
   4    -780.084    925.474        0.0582        -0.031      14
   5  -780.09225    923.909         0.104        -0.079      11
   6  -780.10011    920.687          0.21        -0.075      11
   7  -780.10837    914.431        0.3656        -0.054      11
   8  -780.11941     908.24        0.2311        -0.006      12
   9  -780.12722     903.17        0.2438         0.041      13
  10  -780.13966    906.402        0.4691         0.071      14
  11  -780.14889    912.624        0.2014        -0.116      14
  12  -780.15731    909.994        0.3752        -0.027      12
  13  -780.15886     901.55        0.2899         0.112      14
  14  -780.15725     901.55        0.2917         0.108      27
  15  -780.15381    915.691        0.3083        -0.061      13
  16   -780.1596     909.42        0.1265        -0.115      11
  17    -780.166    905.244        0.0834        -0.008      11
  18  -780.16761     905.58        0.0503         0.008      12
  19  -780.16922    904.268        0.0635         0.011      11
  20  -780.17083    905.637        0.0949         -0.02      11
  21  -780.17216    906.301        0.1077        -0.042      11
  22  -780.17369    904.836        0.1663        -0.036      11
  23  -780.17501    904.454        0.1922        -0.012      11
  24  -780.17654    904.692        0.0657          0.03      11
  25   -780.1767    906.502        0.2909        -0.029      11
  26   -780.1775    906.428          0.13        -0.007      11
  27  -780.17804    903.995         0.045        -0.007      11
  28  -780.17885    903.727        0.0683         0.005      11
  29  -780.17943    904.183        0.0809         0.006      11
  30  -780.18033    905.082        0.1148        -0.009      12
  31  -780.18133    905.054         0.047         -0.01      11
  32  -780.18049    902.385        0.1338        -0.018      11
  33  -780.18295    903.821        0.1413        -0.027      11
  34  -780.18145    907.477        0.2573         -0.02      11
  35   -780.1837    906.526        0.3995         0.001      11
  36   -780.1845    904.377        0.3001        -0.009      11
  37  -780.18522    902.909         0.194         0.044      11
  38  -780.18258    903.262        0.5455        -0.083      11
  39  -780.18634    903.305        0.0614         0.003      11
  40  -780.18586    902.085        0.1913        -0.031      11
  41  -780.18671    902.832        0.1325        -0.014      12
  42  -780.18699    902.942        0.0756        -0.019      11
  43  -780.18713     902.42        0.0353        -0.017      11

VASP's OSZICAR for Li2Pb2XeO7, on the final 5×3×1 k-mesh:
       N       E                     dE             d eps       ncg     rms          rms(c)
DAV:   1     0.647445857771E+04    0.64745E+04   -0.17394E+05 10425   0.211E+03
DAV:   2     0.112818413883E+04   -0.53463E+04   -0.48629E+04  9105   0.926E+02
DAV:   3    -0.550738840195E+03   -0.16789E+04   -0.15498E+04 10200   0.500E+02
DAV:   4    -0.920154989457E+03   -0.36942E+03   -0.35949E+03 13950   0.302E+02
DAV:   5    -0.938437738272E+03   -0.18283E+02   -0.17851E+02 13980   0.715E+01
DAV:   6    -0.939143731279E+03   -0.70599E+00   -0.69811E+00 14370   0.127E+01    0.462E+01
DAV:   7    -0.788767751160E+03    0.15038E+03   -0.93222E+01 12495   0.578E+01    0.303E+01
DAV:   8    -0.783849156626E+03    0.49186E+01   -0.38287E+01 13740   0.235E+01    0.225E+01
DAV:   9    -0.782578834438E+03    0.12703E+01   -0.61971E+00 13785   0.142E+01    0.166E+01
DAV:  10    -0.780886997076E+03    0.16918E+01   -0.45971E+00 13770   0.125E+01    0.979E+00
DAV:  11    -0.780345190049E+03    0.54181E+00   -0.22247E+00 13305   0.889E+00    0.266E+00
DAV:  12    -0.780334336525E+03    0.10854E-01   -0.87435E-01 13590   0.493E+00    0.151E+00
DAV:  13    -0.780299807421E+03    0.34529E-01   -0.64347E-02 13620   0.174E+00    0.950E-01
DAV:  14    -0.780253021432E+03    0.46786E-01   -0.35771E-02 13065   0.145E+00    0.582E-01
DAV:  15    -0.780213265684E+03    0.39756E-01   -0.33100E-02 13365   0.186E+00    0.309E-01
DAV:  16    -0.780203855311E+03    0.94104E-02   -0.25697E-02 13110   0.793E-01    0.239E-01
DAV:  17    -0.780194448853E+03    0.94065E-02   -0.82893E-03 13200   0.785E-01    0.121E-01
DAV:  18    -0.780192558596E+03    0.18903E-02   -0.66256E-03 13200   0.376E-01    0.107E-01
DAV:  19    -0.780190995247E+03    0.15633E-02   -0.17553E-03 13020   0.244E-01    0.879E-02
DAV:  20    -0.780190068906E+03    0.92634E-03   -0.71708E-04 12450   0.167E-01    0.609E-02
DAV:  21    -0.780189105338E+03    0.96357E-03   -0.68573E-04 12345   0.186E-01    0.355E-02
DAV:  22    -0.780188925400E+03    0.17994E-03   -0.44740E-04 12045   0.943E-02    0.313E-02
DAV:  23    -0.780188858443E+03    0.66956E-04   -0.11932E-04 10470   0.728E-02    0.191E-02
DAV:  24    -0.780188839430E+03    0.19014E-04   -0.70933E-05 10065   0.476E-02    0.110E-02
DAV:  25    -0.780188836789E+03    0.26406E-05   -0.30460E-05  7920   0.307E-02
   1 F= -.78018884E+03 E0= -.78018884E+03  d E =-.934838E-49  mag=    12.0001

Li2Pb4Xe2O13, as DFT relaxed it:
P1; a 5.829, b 6.560, c 21.583, α 89.6, β 84.1, γ 90.0
Li 0.705 0.067 0.980
Li 0.324 0.643 0.006
Li 0.819 0.565 0.041
Li 0.201 0.141 0.015
Pb 0.747 0.114 0.787
Pb 0.312 0.359 0.130
Pb 0.184 0.350 0.888
Pb 0.778 0.603 0.234
Pb 0.711 0.622 0.890
Pb 0.340 0.845 0.133
Pb 0.212 0.864 0.891
Pb 0.813 0.115 0.131
Xe 0.280 0.988 0.434
Xe 0.768 0.503 0.426
Xe 0.657 0.616 0.690
Xe 0.209 0.477 0.563
O 0.629 0.872 0.187
O 0.384 0.114 0.836
O 0.702 0.113 0.585
O 0.220 0.317 0.299
O 0.033 0.100 0.943
O 0.381 0.368 0.972
O 0.143 0.866 0.050
O 0.140 0.605 0.185
O 0.895 0.380 0.834
O 0.629 0.367 0.959
O 0.492 0.597 0.078
O 0.745 0.966 0.552
O 0.310 0.460 0.321
O 0.616 0.348 0.184
O 0.396 0.599 0.843
O 0.264 0.083 0.691
O 0.838 0.999 0.325
O 0.021 0.330 0.074
O 0.019 0.614 0.943
O 0.895 0.863 0.063
O 0.127 0.092 0.178
O 0.908 0.855 0.836
O 0.503 0.834 0.947
O 0.505 0.110 0.078
O 0.198 0.983 0.650
O 0.725 0.133 0.304
Li has 4 O at 1.94–2.34 Å (uncounted ones from 2.35); Pb has 3 or 6 O at 2.13–2.27 Å; O–O contacts of 1.21–1.44 Å.

The relaxation of Li2Pb4Xe2O13 on the coarser k-mesh, printed by the script:
step   energy/eV  volume/Å³  force/(eV/Å)  pressure/GPa  cycles
   1   -738.7032    833.758        0.5261         1.529      26
   2  -738.69982     845.81        0.5249           1.3      17
   3  -738.83585    831.706        0.2113         0.695      16
   4    -738.873     828.57        0.1177         0.077      16
   5  -738.87169    824.272        0.1652        -0.201      17
   6  -738.88319    820.897        0.0314        -0.029      15

VASP's OSZICAR for Li2Pb4Xe2O13, on the final 4×4×1 k-mesh:
       N       E                     dE             d eps       ncg     rms          rms(c)
DAV:   1     0.672990290881E+04    0.67299E+04   -0.15261E+05 10131   0.227E+03
DAV:   2     0.125540215263E+04   -0.54745E+04   -0.51114E+04  9840   0.939E+02
DAV:   3    -0.434117640903E+03   -0.16895E+04   -0.15658E+04 11400   0.564E+02
DAV:   4    -0.839066904661E+03   -0.40495E+03   -0.39196E+03 15498   0.318E+02
DAV:   5    -0.866398917162E+03   -0.27332E+02   -0.26094E+02 15376   0.894E+01
DAV:   6    -0.867909933375E+03   -0.15110E+01   -0.14610E+01 15664   0.203E+01    0.376E+01
DAV:   7    -0.745071719538E+03    0.12284E+03   -0.56091E+01 14728   0.613E+01    0.271E+01
DAV:   8    -0.740517160665E+03    0.45546E+01   -0.17319E+01 15400   0.202E+01    0.187E+01
DAV:   9    -0.739423282218E+03    0.10939E+01   -0.64180E+00 15936   0.129E+01    0.146E+01
DAV:  10    -0.739385193161E+03    0.38089E-01   -0.23229E+00 15656   0.786E+00    0.100E+01
DAV:  11    -0.738937320070E+03    0.44787E+00   -0.16455E+00 14936   0.750E+00    0.526E+00
DAV:  12    -0.738965910064E+03   -0.28590E-01   -0.90769E-01 14296   0.545E+00    0.168E+00
DAV:  13    -0.738942843548E+03    0.23067E-01   -0.25350E-01 14792   0.344E+00    0.101E+00
DAV:  14    -0.738942199287E+03    0.64426E-03   -0.41164E-02 13152   0.147E+00    0.523E-01
DAV:  15    -0.738929387328E+03    0.12812E-01   -0.13909E-02 14808   0.981E-01    0.347E-01
DAV:  16    -0.738918551957E+03    0.10835E-01   -0.10773E-02 15112   0.101E+00    0.222E-01
DAV:  17    -0.738913274060E+03    0.52779E-02   -0.85635E-03 14488   0.599E-01    0.155E-01
DAV:  18    -0.738908722184E+03    0.45519E-02   -0.37704E-03 14328   0.446E-01    0.904E-02
DAV:  19    -0.738906915286E+03    0.18069E-02   -0.28602E-03 14141   0.286E-01    0.762E-02
DAV:  20    -0.738905465539E+03    0.14497E-02   -0.10620E-03 13776   0.237E-01    0.623E-02
DAV:  21    -0.738904872160E+03    0.59338E-03   -0.99616E-04 13698   0.170E-01    0.341E-02
DAV:  22    -0.738904618595E+03    0.25357E-03   -0.41932E-04 12560   0.139E-01    0.251E-02
DAV:  23    -0.738904635890E+03   -0.17295E-04   -0.39610E-04 12341   0.785E-02    0.173E-02
DAV:  24    -0.738904628377E+03    0.75127E-05   -0.35111E-05  9024   0.456E-02
   1 F= -.73890463E+03 E0= -.73890463E+03  d E =-.239365E-26  mag=     8.0002

PbO2, as DFT relaxed it:
P42/mnm; a 4.964, b 4.964, c 3.413, α 90.0, β 90.0, γ 90.0
Pb 2a 0.000 0.000 0.000
O 4f 0.307 0.307 0.000
Pb has 6 O at 2.16–2.18 Å.

The relaxation of PbO2 on the coarser k-mesh, printed by the script:
step   energy/eV  volume/Å³  force/(eV/Å)  pressure/GPa  cycles
   1  -140.24211     85.017        0.0891         -1.02       9
   2  -140.24897     84.122        0.0162         0.037      10

VASP's OSZICAR for PbO2, on the final 7×5×5 k-mesh:
       N       E                     dE             d eps       ncg     rms          rms(c)
DAV:   1    -0.140243327417E+03   -0.14024E+03   -0.12698E+00  3360   0.169E+01    0.930E-01
DAV:   2    -0.140243872631E+03   -0.54521E-03   -0.63475E-02  4072   0.312E+00    0.488E-01
DAV:   3    -0.140244463065E+03   -0.59043E-03   -0.38542E-03  3472   0.813E-01    0.128E-01
DAV:   4    -0.140244632277E+03   -0.16921E-03   -0.42183E-04  3864   0.206E-01    0.272E-02
DAV:   5    -0.140244623292E+03    0.89840E-05   -0.53127E-05  3728   0.153E-01    0.839E-03
DAV:   6    -0.140244625646E+03   -0.23530E-05   -0.41159E-06  2448   0.214E-02    0.327E-03
DAV:   7    -0.140244624386E+03    0.12595E-05   -0.84931E-07  1736   0.114E-02
   1 F= -.14024462E+03 E0= -.14024462E+03  d E =-.158590E-05

The lowest states of the two searches for Li4Pb5Xe2O16, in the potential:
group  atoms  Å³/atom  meV/atom
P1        54    18.34       0.0
P1        54    17.63       3.9
P1        54    17.68       4.1
P1        54    17.55       4.7
P1        54    17.62       5.6
P1        54    17.62       6.3
P1        54    18.92       6.8
P1        54    16.95       7.1
P1        54    17.82       9.8
P1        54    18.61       9.9
P1        54    18.80      10.3
P1        54    18.96      10.5

The lowest of them:
P1; a 6.423, b 8.025, c 19.340, α 88.5, β 85.9, γ 85.2
Li 0.128 0.747 0.072
Li 0.192 0.601 0.214
Li 0.328 0.344 0.001
Li 0.505 0.656 0.082
Li 0.308 0.498 0.460
Li 0.768 0.597 0.185
Li 0.808 0.343 0.002
Li 0.150 0.010 0.007
Pb 0.389 0.132 0.411
Pb 0.039 0.297 0.308
Pb 0.319 0.930 0.220
Pb 0.044 0.318 0.115
Pb 0.644 0.967 0.047
Pb 0.957 0.791 0.381
Pb 0.520 0.570 0.318
Pb 0.779 0.399 0.450
Pb 0.809 0.941 0.222
Pb 0.533 0.330 0.136
Xe 0.204 0.161 0.657
Xe 0.744 0.922 0.569
Xe 0.661 0.483 0.689
Xe 0.774 0.101 0.844
O 0.024 0.197 0.419
O 0.315 0.363 0.344
O 0.291 0.490 0.086
O 0.303 0.157 0.155
O 0.041 0.049 0.278
O 0.285 0.905 0.866
O 0.931 0.870 0.017
O 0.868 0.643 0.898
O 0.554 0.617 0.421
O 0.386 0.771 0.865
O 0.007 0.431 0.214
O 0.077 0.244 0.013
O 0.792 0.715 0.286
O 0.509 0.302 0.489
O 0.753 0.539 0.919
O 0.602 0.836 0.153
O 0.732 0.354 0.342
O 0.495 0.515 0.212
O 0.767 0.485 0.091
O 0.798 0.148 0.148
O 0.533 0.039 0.277
O 0.050 0.768 0.748
O 0.387 0.848 0.028
O 0.238 0.324 0.847
O 0.012 0.559 0.450
O 0.131 0.631 0.761
O 0.253 0.735 0.300
O 0.574 0.221 0.028
O 0.289 0.675 0.562
O 0.170 0.620 0.607
O 0.329 0.407 0.884
O 0.088 0.817 0.170
Li has 3 to 5 O at 1.86–2.26 Å (uncounted ones from 2.31); Pb has 3 to 6 O at 1.99–2.39 Å; O–O contacts of 1.21 Å.

The lowest states of the two searches for Li2Pb4XeO11, in the potential:
group  atoms  Å³/atom  meV/atom
P1        36    17.16       0.0
P1        36    17.12       7.3
P1        36    17.24       8.0
P1        36    17.05       8.1
P1        36    19.64      10.5
P1        36    18.75      10.5
P1        36    18.68      10.6
P1        36    19.00      11.0
P1        36    19.14      11.0
P1        36    18.90      11.0
P1        36    16.78      18.0
P1        36    16.79      18.0

The lowest of them:
P1; a 6.087, b 6.105, c 18.308, α 83.4, β 87.0, γ 66.0
Li 0.142 0.097 0.582
Li 0.739 0.065 0.444
Li 0.245 0.082 0.451
Li 0.736 0.521 0.672
Pb 0.356 0.501 0.188
Pb 0.727 0.547 0.473
Pb 0.696 0.041 0.605
Pb 0.584 0.924 0.285
Pb 0.221 0.987 0.734
Pb 0.918 0.299 0.303
Pb 0.217 0.522 0.592
Pb 0.252 0.640 0.383
Xe 0.982 0.337 0.037
Xe 0.604 0.122 0.883
O 0.346 0.724 0.991
O 0.022 0.998 0.382
O 0.061 0.319 0.660
O 0.263 0.221 0.252
O 0.071 0.854 0.643
O 0.055 0.432 0.398
O 0.749 0.918 0.082
O 0.382 0.189 0.535
O 0.877 0.192 0.520
O 0.710 0.195 0.235
O 0.855 0.526 0.824
O 0.554 0.942 0.108
O 0.618 0.392 0.386
O 0.569 0.847 0.682
O 0.865 0.636 0.244
O 0.543 0.375 0.650
O 0.571 0.892 0.398
O 0.247 0.737 0.934
O 0.864 0.724 0.535
O 0.343 0.689 0.494
O 0.351 0.725 0.273
O 0.037 0.561 0.817
Li has 3 to 6 O at 1.82–2.39 Å (uncounted ones from 2.40); Pb has 3 to 6 O at 2.06–2.33 Å; O–O contacts of 1.21 Å.

The lowest states of the two searches for Li4Pb6XeO16, in the potential:
group  atoms  Å³/atom  meV/atom
P1        54    14.33       0.0
P1        54    14.75       6.8
P1        54    14.36       8.4
P1        54    14.41      11.5
P1        54    14.48      12.1
P1        54    15.58      12.2
P1        54    14.51      12.7
P1        54    14.48      13.5
P1        54    14.92      14.2
P1        54    14.76      15.1
P1        54    14.49      17.3
P1        54    14.58      24.1

The lowest of them:
P1; a 6.588, b 10.564, c 11.723, α 97.1, β 104.0, γ 97.9
Li 0.612 0.382 0.662
Li 0.020 0.030 0.998
Li 0.512 0.361 0.430
Li 0.088 0.738 0.090
Li 0.114 0.380 0.659
Li 0.528 0.004 0.995
Li 0.010 0.360 0.423
Li 0.596 0.711 0.086
Pb 0.559 0.738 0.361
Pb 0.358 0.023 0.236
Pb 0.758 0.728 0.847
Pb 0.558 0.004 0.725
Pb 0.254 0.156 0.525
Pb 0.366 0.585 0.560
Pb 0.060 0.738 0.359
Pb 0.859 0.014 0.237
Pb 0.259 0.718 0.848
Pb 0.060 0.003 0.724
Pb 0.756 0.158 0.529
Pb 0.865 0.584 0.557
Xe 0.764 0.400 0.085
Xe 0.183 0.358 0.920
O 0.874 0.053 0.839
O 0.739 0.978 0.593
O 0.311 0.371 0.543
O 0.667 0.576 0.681
O 0.566 0.196 0.655
O 0.224 0.899 0.061
O 0.393 0.842 0.023
O 0.553 0.547 0.432
O 0.494 0.800 0.747
O 0.383 0.351 0.222
O 0.519 0.632 0.916
O 0.246 0.699 0.240
O 0.612 0.937 0.328
O 0.457 0.168 0.405
O 0.230 0.389 0.246
O 0.378 0.763 0.490
O 0.372 0.042 0.844
O 0.242 0.978 0.594
O 0.810 0.371 0.543
O 0.162 0.574 0.681
O 0.070 0.194 0.653
O 0.603 0.097 0.158
O 0.786 0.899 0.986
O 0.054 0.546 0.430
O 0.005 0.805 0.756
O 0.096 0.109 0.167
O 0.013 0.646 0.927
O 0.743 0.688 0.246
O 0.829 0.843 0.098
O 0.123 0.941 0.337
O 0.953 0.166 0.404
O 0.882 0.765 0.492
Li has 4 O at 1.89–2.17 Å; Pb has 6 O at 2.07–2.31 Å; O–O contacts of 1.21–1.49 Å.

The lowest states of the two searches for Li2Pb4Xe2O13, in the potential:
group  atoms  Å³/atom  meV/atom
P1        42    19.85       0.0
P1        42    19.99       0.4
P1        42    20.89       1.0
P1        42    21.06       2.3
P1        42    19.11       3.4
P1        42    19.06       3.6
P1        42    19.00       3.7
P1        42    19.32       3.7
P1        42    19.37       3.9
P1        42    19.26       4.1
P1        42    20.08       7.1
P1        42    19.00      11.5

The lowest of them:
P1; a 5.779, b 6.489, c 22.329, α 89.5, β 84.7, γ 90.0
Li 0.706 0.068 0.977
Li 0.328 0.643 0.006
Li 0.820 0.568 0.044
Li 0.198 0.142 0.014
Pb 0.744 0.114 0.794
Pb 0.315 0.357 0.127
Pb 0.186 0.350 0.892
Pb 0.783 0.602 0.226
Pb 0.710 0.619 0.894
Pb 0.341 0.844 0.129
Pb 0.211 0.864 0.893
Pb 0.816 0.113 0.127
Xe 0.272 0.001 0.437
Xe 0.768 0.511 0.424
Xe 0.657 0.613 0.697
Xe 0.211 0.495 0.564
O 0.633 0.871 0.180
O 0.382 0.113 0.842
O 0.702 0.104 0.586
O 0.216 0.313 0.295
O 0.036 0.100 0.943
O 0.378 0.370 0.972
O 0.148 0.868 0.049
O 0.145 0.604 0.178
O 0.894 0.380 0.840
O 0.631 0.367 0.959
O 0.491 0.597 0.077
O 0.745 0.954 0.555
O 0.307 0.458 0.317
O 0.622 0.346 0.178
O 0.396 0.597 0.848
O 0.264 0.090 0.693
O 0.833 0.997 0.324
O 0.023 0.329 0.073
O 0.021 0.614 0.943
O 0.895 0.865 0.061
O 0.130 0.088 0.173
O 0.904 0.854 0.842
O 0.504 0.833 0.947
O 0.505 0.111 0.078
O 0.189 0.989 0.654
O 0.716 0.128 0.303
Li has 3 or 4 O at 1.93–2.08 Å; Pb has 3 or 6 O at 2.11–2.26 Å; O–O contacts of 1.21–1.46 Å.

The lowest states of the two searches for Li2Pb2XeO7, in the potential:
group  atoms  Å³/atom  meV/atom
P1        48    19.38       0.0
P1        48    20.02       0.5
P1        48    19.77       0.5
P1        48    19.69       3.2
P1        48    20.05       3.3
P1        48    19.75       3.5
P1        48    18.32      34.6
P1        24    18.68      35.4
P1        24    18.93      36.0
P1        24    19.04      36.0
P1        24    18.52      36.1
P1        24    18.75      36.5

The lowest of them:
P1; a 5.456, b 8.114, c 22.124, α 98.6, β 91.0, γ 105.8
Li 0.792 0.483 0.720
Li 0.857 0.395 0.588
Li 0.473 0.118 0.514
Li 0.426 0.238 0.649
Li 0.274 0.979 0.714
Li 0.372 0.867 0.600
Li 0.478 0.801 0.482
Li 0.881 0.724 0.637
Pb 0.335 0.344 0.801
Pb 0.942 0.246 0.438
Pb 0.834 0.117 0.698
Pb 0.943 0.016 0.554
Pb 0.932 0.817 0.810
Pb 0.349 0.620 0.693
Pb 0.426 0.502 0.546
Pb 0.931 0.655 0.463
Xe 0.631 0.135 0.928
Xe 0.291 0.928 0.339
Xe 0.490 0.448 0.295
Xe 0.213 0.625 0.963
O 0.033 0.346 0.140
O 0.628 0.543 0.134
O 0.884 0.088 0.233
O 0.623 0.517 0.079
O 0.026 0.326 0.085
O 0.184 0.757 0.180
O 0.711 0.156 0.606
O 0.195 0.240 0.521
O 0.118 0.027 0.642
O 0.101 0.380 0.722
O 0.723 0.012 0.474
O 0.552 0.238 0.731
O 0.217 0.890 0.519
O 0.020 0.066 0.774
O 0.830 0.923 0.092
O 0.443 0.146 0.143
O 0.234 0.745 0.127
O 0.427 0.121 0.088
O 0.852 0.907 0.038
O 0.760 0.938 0.225
O 0.161 0.595 0.605
O 0.699 0.753 0.551
O 0.588 0.485 0.635
O 0.549 0.876 0.680
O 0.276 0.554 0.465
O 0.051 0.729 0.722
O 0.737 0.400 0.505
O 0.570 0.619 0.772
Li has 4 or 5 O at 1.90–2.43 Å (uncounted ones from 2.39); Pb has 3 to 6 O at 2.10–2.64 Å; O–O contacts of 1.21 Å.

The lowest of them:
P1; a 5.628, b 10.366, c 21.918, α 78.9, β 84.9, γ 83.1
Li 0.395 0.978 0.951
Li 0.618 0.839 0.040
Li 0.625 0.936 0.797
Li 0.687 0.710 0.911
Li 0.918 0.443 0.959
Li 0.150 0.347 0.046
Li 0.201 0.132 0.019
Li 0.141 0.219 0.888
Pb 0.956 0.951 0.901
Pb 0.210 0.725 0.826
Pb 0.635 0.500 0.069
Pb 0.234 0.076 0.731
Pb 0.185 0.678 0.990
Pb 0.459 0.443 0.905
Pb 0.701 0.225 0.817
Pb 0.720 0.620 0.740
Pb 0.223 0.417 0.742
Pb 0.704 0.167 0.987
Xe 0.213 0.784 0.605
Xe 0.430 0.163 0.536
Xe 0.870 0.780 0.314
Xe 0.829 0.436 0.588
Xe 0.348 0.586 0.446
Xe 0.311 0.072 0.357
O 0.870 0.830 0.840
O 0.858 0.701 0.147
O 0.346 0.494 0.281
O 0.309 0.825 0.908
O 0.032 0.641 0.172
O 0.893 0.335 0.425
O 0.619 0.072 0.896
O 0.502 0.018 0.027
O 0.929 0.405 0.375
O 0.852 0.798 0.975
O 0.411 0.706 0.054
O 0.583 0.119 0.756
O 0.056 0.114 0.823
O 0.770 0.280 0.266
O 0.463 0.575 0.249
O 0.066 0.071 0.956
O 0.866 0.366 0.231
O 0.375 0.871 0.764
O 0.354 0.339 0.836
O 0.326 0.212 0.136
O 0.854 0.076 0.181
O 0.795 0.316 0.899
O 0.343 0.234 0.187
O 0.740 0.812 0.491
O 0.128 0.575 0.909
O 0.019 0.519 0.041
O 0.850 0.903 0.465
O 0.356 0.293 0.979
O 0.884 0.269 0.035
O 0.096 0.614 0.764
O 0.557 0.610 0.835
O 0.379 0.920 0.211
O 0.876 0.005 0.143
O 0.588 0.547 0.967
O 0.367 0.861 0.169
O 0.834 0.395 0.759
Li has 3 to 5 O at 1.83–2.33 Å (uncounted ones from 2.40); Pb has 3 to 6 O at 2.03–2.37 Å; O–O contacts of 1.21 Å.
